# Thermoelectric transport: Na15TaVSbO15, polymorph S4

The nominal charges in Na15TaVSbO15 are Na +1, Ta +5, V +5, Sb +5 and O -2.

Seebeck coefficient from the bands alone at 300 K, by net doping, for S29 with a gap of 5.18 eV, and for each other ordering listed with its own gap, in μV/K (VASP, r²SCAN without spin–orbit coupling; BoltzTraP2; ± is the largest change with a tenth of the k-points left out)
| State | Carriers | 10¹⁸ per cm³ | 10¹⁹ | 10²⁰ | 10¹⁹, with the rate following the density of states |
| --- | --- | --- | --- | --- | --- |
| S29 | holes (too heavy for band transport) | +742 | +544 ± 1 | +345 | +519 |
| S29 | electrons | −432 | −239 ± 1 | −81 | −187 |
| S4 | holes (too heavy for band transport) | +784 | +585 ± 1 | +386 | +582 |
| S4 | electrons | −521 | −326 ± 1 | −154 | −248 |

No power factor or zT
Neither is given for holes and electrons in S29 and S4, since their scattering wasn't calculated.
